# Powder patterns and thermal motion: YMnCNO3, polymorph S3

DFT here is VASP in r²SCAN+rVV10.

The nominal charges in YMnCNO3 are Y +3, Mn +2, C +4, N -3 and O -2.

Conventional cell of polymorph S3 at 300 K, from DFT's static cell and the learned potential's expansion by zero-point and thermal motion together
| Space group | a (Å) | b | c | α (°) | β | γ |
| --- | --- | --- | --- | --- | --- | --- |
| P2 | 7.563 | 3.641 | 13.157 | 90.0 | 104.4 | 90.0 |

Its highest X-ray peaks from 2θ = 3.1° to 70°, simulated for a wavelength of 1.5406 Å and lines 0.12° wide, each given by the reflection that adds the most at its top, and how far the learned potential's own cell would shift that
| h k l | d (Å) | 2θ (°) | Peak's height (highest = 100) | Shift in 2θ (°) |
| --- | --- | --- | --- | --- |
| 1 0 0 | 7.327 | 12.07 | 100 | 0.02 |
| 1 1 1 | 3.078 | 28.98 | 75 | 0.18 |
| 2 0 −4 | 2.768 | 32.31 | 70 | −0.27 |
| 1 0 4 | 2.688 | 33.30 | 41 | −0.04 |
| 2 1 1 | 2.449 | 36.67 | 39 | 0.18 |
| 2 1 3 | 2.053 | 44.07 | 31 | 0.17 |

Mean square displacements in S3 at 300 K, in the learned potential (Å²)
| C | N | O | Mn | Y |
| --- | --- | --- | --- | --- |
| 0.0080 | 0.0083 | 0.0111 | 0.0158 | 0.0053 |

Limits and warnings
Texture, absorption, anomalous scattering and diffuse scattering are left out.
The neutron pattern is the nuclei's alone, with no magnetic lines.
In S3 45% of the rms force at 600 K isn't harmonic, so its values at that temperature and above are rough.
For Mn in S3 55% of the rms force isn't harmonic at 300 K, so that element's motion is rough from there.
No separate long-range electric term is added to the phonons, so the splitting of longitudinal from transverse optical modes is missing at Γ and rough near it.
Fluorescence from Mn would raise the background at this wavelength (copper Kα₁).
